# Phonons of GdSnBr5 in DFT: GdHoScSnBr11

Calculated with VASP (r²SCAN+rVV10) and phonopy.

## The displacements

| Run | Atom | Displacement (Å) | Energy above the undisplaced cell (meV) | Restoring force over displacement (eV/Å²) | Electronic steps |
| --- | --- | --- | --- | --- | --- |
| 1 | Br 1 | −0.0146 −0.0049 0.0128 | 0.74 | 3.041 | 37 |
| 2 | Br 1 | −0.0152 0.0130 −0.0001 | 0.97 | 3.801 | 37 |
| 3 | Br 1 | −0.0132 −0.0080 −0.0127 | 1.25 | 4.236 | 37 |
| 4 | Br 5 | −0.0146 −0.0049 0.0128 | 0.89 | 5.024 | 36 |
| 5 | Br 5 | −0.0152 0.0130 −0.0001 | 0.53 | 2.426 | 38 |
| 6 | Br 5 | −0.0132 −0.0080 −0.0127 | 1.15 | 3.990 | 38 |
| 7 | Br 9 | −0.0146 −0.0049 0.0128 | 0.61 | 3.105 | 37 |
| 8 | Br 9 | −0.0152 0.0130 −0.0001 | 0.83 | 4.440 | 43 |
| 9 | Br 9 | −0.0132 −0.0080 −0.0127 | 0.81 | 3.517 | 37 |
| 10 | Br 13 | −0.0146 −0.0049 0.0128 | 0.67 | 4.878 | 37 |
| 11 | Br 13 | −0.0152 0.0130 −0.0001 | 0.43 | 3.506 | 37 |
| 12 | Br 13 | −0.0132 −0.0080 −0.0127 | 0.29 | 2.094 | 37 |
| 13 | Br 25 | −0.0146 −0.0049 0.0128 | 0.38 | 4.018 | 36 |
| 14 | Br 25 | −0.0152 0.0130 −0.0001 | 0.57 | 3.795 | 37 |
| 15 | Br 25 | −0.0132 −0.0080 −0.0127 | 0.55 | 4.284 | 37 |
| 16 | Sn 41 | −0.0146 −0.0049 0.0128 | 1.08 | 4.966 | 39 |
| 17 | Sn 41 | −0.0152 0.0130 −0.0001 | 1.07 | 3.970 | 37 |
| 18 | Sn 41 | −0.0132 −0.0080 −0.0127 | 0.31 | 2.912 | 37 |
| 19 | Gd 49 | −0.0146 −0.0049 0.0128 | 0.84 | 6.365 | 38 |
| 20 | Gd 49 | −0.0152 0.0130 −0.0001 | 1.13 | 7.953 | 37 |
| 21 | Gd 49 | −0.0132 −0.0080 −0.0127 | 0.51 | 5.150 | 37 |
| 22 | Br 1 | 0.0146 0.0049 −0.0128 | 0.46 | 2.987 | 36 |
| 23 | Br 1 | 0.0152 −0.0130 0.0001 | 0.51 | 3.600 | 37 |
| 24 | Br 1 | 0.0132 0.0080 0.0127 | 0.40 | 4.056 | 36 |
| 25 | Br 5 | 0.0146 0.0049 −0.0128 | 1.16 | 5.248 | 39 |
| 26 | Br 5 | 0.0152 −0.0130 0.0001 | 0.44 | 2.515 | 37 |
| 27 | Br 5 | 0.0132 0.0080 0.0127 | 0.47 | 4.091 | 37 |
| 28 | Br 9 | 0.0146 0.0049 −0.0128 | 0.64 | 3.174 | 38 |
| 29 | Br 9 | 0.0152 −0.0130 0.0001 | 1.01 | 4.747 | 37 |
| 30 | Br 9 | 0.0132 0.0080 0.0127 | 0.62 | 3.633 | 36 |
| 31 | Br 13 | 0.0146 0.0049 −0.0128 | 1.27 | 4.861 | 37 |
| 32 | Br 13 | 0.0152 −0.0130 0.0001 | 1.00 | 3.680 | 37 |
| 33 | Br 13 | 0.0132 0.0080 0.0127 | 0.53 | 2.013 | 37 |
| 34 | Br 25 | 0.0146 0.0049 −0.0128 | 1.26 | 4.151 | 37 |
| 35 | Br 25 | 0.0152 −0.0130 0.0001 | 0.95 | 3.899 | 43 |
| 36 | Br 25 | 0.0132 0.0080 0.0127 | 1.19 | 4.433 | 37 |
| 37 | Sn 41 | 0.0146 0.0049 −0.0128 | 0.66 | 4.263 | 37 |
| 38 | Sn 41 | 0.0152 −0.0130 0.0001 | 0.46 | 3.682 | 37 |
| 39 | Sn 41 | 0.0132 0.0080 0.0127 | 0.84 | 2.728 | 37 |
| 40 | Gd 49 | 0.0146 0.0049 −0.0128 | 1.69 | 6.314 | 37 |
| 41 | Gd 49 | 0.0152 −0.0130 0.0001 | 2.08 | 8.112 | 37 |
| 42 | Gd 49 | 0.0132 0.0080 0.0127 | 1.53 | 5.099 | 44 |

## The run that the report quotes

```
DAV:  31    -0.112711592716E+04   -0.12906E-04   -0.14667E-04  1240   0.226E-02    0.388E-03
DAV:  32    -0.112711593615E+04   -0.89835E-05   -0.96412E-05  1048   0.187E-02    0.694E-03
DAV:  33    -0.112711594244E+04   -0.62959E-05   -0.63981E-05  1000   0.172E-02    0.550E-03
DAV:  34    -0.112711594627E+04   -0.38287E-05   -0.42883E-05   976   0.146E-02    0.724E-03
DAV:  35    -0.112711594860E+04   -0.23318E-05   -0.28272E-05   952   0.137E-02    0.391E-03
DAV:  36    -0.112711595019E+04   -0.15881E-05   -0.19090E-05   928   0.124E-02    0.870E-04
DAV:  37    -0.112711595087E+04   -0.67572E-06   -0.12953E-05   928   0.113E-02
   1 F= -.11271160E+04 E0= -.11271160E+04  d E =-.111251E-11  mag=    56.0000
```

```
  FREE ENERGIE OF THE ION-ELECTRON SYSTEM (eV)
  ---------------------------------------------------
  free  energy   TOTEN  =     -1127.11595087 eV

  energy  without entropy=    -1127.11595087  energy(sigma->0) =    -1127.11595087
 POSITION                                       TOTAL-FORCE (eV/Angst)
 -----------------------------------------------------------------------------------
    -21.60201      1.54602      2.33905         0.015049      0.007023      0.010710
    -14.96766      1.54939      2.38638         0.019491     -0.004771      0.011930
     -8.33330      1.55277      2.43371         0.019726      0.003496      0.012219
    -10.00393     -3.44732     -5.47395         0.019826      0.004727      0.011348
    -16.92695     -3.32859      0.37135         0.004199     -0.007760      0.017457
    -10.29259     -3.32521      0.41868         0.004533      0.005354      0.019171
    -12.99502      4.63897      0.42054         0.005519      0.003875      0.020127
     -6.36067      4.64235      0.46787         0.005299      0.002800      0.019691
    -19.43737      2.26968     -2.54840        -0.000520      0.007319      0.001702
    -12.80301      2.27306     -2.50107        -0.001535      0.005447      0.004554
    -15.06430     -0.69440      5.35740         0.000706      0.000195      0.000567
     -8.42994     -0.69102      5.40472        -0.000562      0.006743      0.004904
    -15.98688      3.18065     -4.00832        -0.015667      0.004529      0.003738
    -18.24817      0.21319      3.85015         0.002530     -0.020054     -0.005579
    -11.61382      0.21656      3.89747        -0.017892     -0.000258      0.006075
    -13.28445     -4.78353     -4.01018        -0.017070      0.002820      0.006850
    -16.24484      3.31170     -0.60799        -0.004923     -0.001002     -0.022439
     -9.61048      3.31507     -0.56067        -0.007673     -0.003481     -0.016409
    -20.17676     -4.65586     -0.65718        -0.005133     -0.004376     -0.020072
    -13.54240     -4.65248     -0.60985        -0.005673     -0.001046     -0.016698
    -13.73442     -2.28658      2.31176         0.055359     -0.023103     -0.002971
     -7.10006     -2.28320      2.35909        -0.000212      0.000075     -0.003109
    -18.10748      0.67750     -5.59404        -0.000204     -0.005410     -0.004009
    -11.47313      0.68088     -5.54671        -0.002384     -0.007350     -0.004338
    -24.82868      0.43545      0.33761        -0.022492     -0.005848      0.007513
    -18.19432      0.43882      0.38494         0.007447     -0.020890      0.017531
    -11.55996      0.44220      0.43227        -0.022333     -0.012062      0.005997
     -4.92561      0.44558      0.47959        -0.021802     -0.011127      0.003464
    -11.56977     -1.56291     -2.57569        -0.019273     -0.004870     -0.012315
     -4.93541     -1.55953     -2.52836        -0.022041     -0.000414     -0.014201
    -16.53350      3.43381      5.28464        -0.017447     -0.002425     -0.010103
    -18.20413     -1.56629     -2.62302        -0.017626     -0.007447     -0.011842
     -8.28925     -0.22670     -4.03946         0.020646     -0.016695     -0.004622
    -10.55055     -3.19416      3.81901         0.013412     -0.000784     -0.005532
    -13.25298      4.77002      3.82087         0.016144     -0.001526     -0.005372
    -14.92361     -0.23008     -4.08679         0.016610     -0.003417     -0.005035
     -8.34311     -0.45234     -0.57425         0.022385      0.011071     -0.005172
     -1.70875     -0.44896     -0.52692         0.021426      0.012332     -0.005246
    -21.61182     -0.45910     -0.66891         0.020797      0.011028     -0.005298
    -14.97747     -0.45572     -0.62158         0.031739      0.005003     -0.006890
     -9.13450     -2.95285     -2.09199         0.007917     -0.020435     -0.016687
    -11.83693      5.01132     -2.09014         0.013251     -0.022405     -0.019610
    -14.09822      2.04386      5.76833         0.005834     -0.011137     -0.021075
    -15.76886     -2.95623     -2.13932         0.007075     -0.014812     -0.027651
    -14.70050     -5.02484      1.90083        -0.006240     -0.013163      0.014461
    -17.40293      2.93934      1.90268        -0.007580     -0.010621      0.016305
    -10.76857      2.94272      1.95001        -0.007271      0.018085      0.016532
    -12.43920     -2.05738     -5.95765        -0.007478      0.019467      0.019888
    -16.25998     -1.00967      2.06474        -0.144329      0.116081     -0.000301
     -9.64084     -0.99332      2.11199        -0.027285     -0.003044     -0.007062
     -3.00649     -0.98994      2.15932        -0.031879     -0.004882     -0.004011
    -14.01391      1.97077     -5.79381        -0.028868     -0.005325     -0.004747
    -16.89658      0.97980     -2.30130         0.022513      0.004382      0.017696
    -10.26223      0.98318     -2.25398         0.032296      0.018940     -0.000614
    -12.52352     -1.98428      5.60450         0.037713      0.003592      0.016675
    -23.53094      0.97642     -2.34863         0.033946     -0.002443      0.001904
 -----------------------------------------------------------------------------------
    total drift:                                0.000860      0.000307     -0.000116
```

## Frequencies at the wave vectors that the supercell holds, in THz

(−0.250, −0.250, −0.250): 0.70 0.94 1.16 1.26 1.28 1.37 1.43 1.73 1.73 2.03 2.05 2.12 2.20 2.27 2.37 2.42 2.52 2.69 2.73 2.88 3.01 3.05 3.18 3.30 3.40 3.49 3.51 3.62 3.77 3.81 3.92 4.01 4.12 4.19 4.42 4.50 4.60 4.72 4.96 5.01 5.24 5.30

(0.500, 0.500, 0.500): 0.93 1.00 1.00 1.38 1.40 1.58 1.61 1.71 1.83 1.84 1.95 2.07 2.09 2.22 2.24 2.35 2.52 2.65 2.81 2.82 2.98 3.09 3.24 3.31 3.45 3.50 3.53 3.67 3.84 3.93 3.98 4.07 4.24 4.24 4.38 4.55 4.61 4.62 4.74 4.87 5.02 5.34
